# A search under pressure: NaCuAgAuO2

DFT here is VASP in r²SCAN+rVV10.

S1 at 5 GPa, as DFT relaxed it:
P-1; a 2.796, b 5.911, c 18.140, α 90.3, β 90.0, γ 90.1
Na 2i 0.749 0.101 0.196
Na 2i 0.250 0.369 0.070
Cu 2i 0.251 0.395 0.792
Cu 2i 0.250 0.866 0.066
Ag 2i 0.751 0.630 0.670
Ag 2i 0.750 0.122 0.664
Au 2i 0.250 0.379 0.558
Au 2i 0.250 0.873 0.557
O 2i 0.248 0.390 0.205
O 2i 0.749 0.663 0.060
O 2i 0.249 0.818 0.217
O 2i 0.750 0.069 0.074
Na has 5 or 6 O at 2.21–2.45 Å; Cu has 4 O at 1.84–1.89 Å; Ag has 1 O at 2.18–2.29 Å.

VASP's OSZICAR for S1 at 5 GPa, and the stress from its OUTCAR, to which the script adds a correction for the finite basis (the Pulay stress):
       N       E                     dE             d eps       ncg     rms          rms(c)
DAV:   1     0.152404394514E+05    0.15240E+05   -0.28149E+05 58620   0.264E+03
DAV:   2     0.152818778048E+04   -0.13712E+05   -0.13258E+05 58080   0.116E+03
DAV:   3    -0.719050712508E+03   -0.22472E+04   -0.21054E+04 98703   0.590E+02
DAV:   4    -0.105737843663E+04   -0.33833E+03   -0.31975E+03108744   0.254E+02
DAV:   5    -0.108537824597E+04   -0.28000E+02   -0.27115E+02108060   0.876E+01
DAV:   6    -0.108772716647E+04   -0.23489E+01   -0.23090E+01111687   0.215E+01    0.808E+01
DAV:   7    -0.798386159208E+03    0.28934E+03   -0.24249E+02101346   0.104E+02    0.580E+01
DAV:   8    -0.784062174233E+03    0.14324E+02   -0.13331E+02 97926   0.577E+01    0.614E+01
DAV:   9    -0.785326252945E+03   -0.12641E+01   -0.29963E+01104442   0.244E+01    0.459E+01
DAV:  10    -0.785629701744E+03   -0.30345E+00   -0.92453E+00 69999   0.254E+01    0.290E+01
DAV:  11    -0.785333130276E+03    0.29657E+00   -0.26060E+00 80070   0.117E+01    0.168E+01
DAV:  12    -0.785105143474E+03    0.22799E+00   -0.18460E+00 89673   0.612E+00    0.102E+01
DAV:  13    -0.785081578574E+03    0.23565E-01   -0.70130E-01 96099   0.550E+00    0.667E+00
DAV:  14    -0.785053176810E+03    0.28402E-01   -0.26176E-01 95271   0.350E+00    0.360E+00
DAV:  15    -0.785049203971E+03    0.39728E-02   -0.12374E-01100590   0.211E+00    0.177E+00
DAV:  16    -0.785054973957E+03   -0.57700E-02   -0.68773E-02 69495   0.162E+00    0.160E+00
DAV:  17    -0.785053974415E+03    0.99954E-03   -0.12500E-02 96783   0.665E-01    0.936E-01
DAV:  18    -0.785055331077E+03   -0.13567E-02   -0.12554E-02 98907   0.469E-01    0.473E-01
DAV:  19    -0.785055651804E+03   -0.32073E-03   -0.17072E-03 76875   0.252E-01    0.254E-01
DAV:  20    -0.785055796492E+03   -0.14469E-03   -0.53694E-04 81123   0.206E-01    0.125E-01
DAV:  21    -0.785055861933E+03   -0.65441E-04   -0.23658E-04 75381   0.841E-02    0.560E-02
DAV:  22    -0.785055867412E+03   -0.54789E-05   -0.64002E-05 56076   0.508E-02
   1 F= -.78505587E+03 E0= -.78503051E+03  d E =-.507082E-01  mag=     2.8531
  in kB      45.28241    43.87259    40.88057     2.43195     0.01950    -0.04534
  external pressure =       43.35 kB  Pullay stress =        0.00 kB

S4 at 5 GPa, as DFT relaxed it:
P1; a 5.595, b 6.540, c 18.314, α 86.1, β 81.2, γ 64.8
Na 0.262 0.800 0.699
Na 0.211 0.531 0.572
Na 0.161 0.268 0.432
Na 0.109 0.998 0.305
Na 0.763 0.799 0.699
Na 0.710 0.531 0.572
Na 0.661 0.269 0.432
Na 0.609 0.000 0.305
Cu 0.363 0.502 0.294
Cu 0.009 0.295 0.711
Cu 0.960 0.034 0.569
Cu 0.410 0.766 0.435
Cu 0.862 0.503 0.294
Cu 0.509 0.295 0.711
Cu 0.460 0.034 0.569
Cu 0.910 0.766 0.436
Ag 0.540 0.778 0.167
Ag 0.829 0.025 0.838
Ag 0.288 0.275 0.171
Ag 0.579 0.530 0.833
Ag 0.470 0.523 0.059
Ag 0.332 0.022 0.838
Ag 0.788 0.273 0.172
Ag 0.079 0.531 0.833
Au 0.217 0.029 0.059
Au 0.652 0.773 0.945
Au 0.038 0.784 0.166
Au 0.898 0.281 0.945
Au 0.716 0.030 0.059
Au 0.152 0.773 0.945
Au 0.970 0.522 0.059
Au 0.399 0.280 0.945
O 0.154 0.510 0.707
O 0.113 0.236 0.563
O 0.258 0.563 0.442
O 0.216 0.289 0.297
O 0.860 0.082 0.719
O 0.308 0.831 0.576
O 0.063 0.969 0.428
O 0.512 0.715 0.287
O 0.653 0.510 0.707
O 0.613 0.236 0.562
O 0.758 0.563 0.442
O 0.719 0.288 0.298
O 0.361 0.082 0.719
O 0.808 0.831 0.576
O 0.563 0.969 0.428
O 0.010 0.715 0.284
Na has 5 or 6 O at 2.21–2.45 Å; Cu has 4 O at 1.84–1.90 Å; Ag has 0 or 1 O at 2.18–2.30 Å; Au has 0 or 1 O at 2.18 Å.

VASP's OSZICAR for S4 at 5 GPa, and the stress from its OUTCAR, to which the script adds a correction for the finite basis (the Pulay stress):
       N       E                     dE             d eps       ncg     rms          rms(c)
DAV:   1     0.153065656582E+05    0.15307E+05   -0.28138E+05 58392   0.266E+03
DAV:   2     0.153105726809E+04   -0.13776E+05   -0.13341E+05 57728   0.117E+03
DAV:   3    -0.715998755527E+03   -0.22471E+04   -0.21058E+04 98192   0.595E+02
DAV:   4    -0.105706024556E+04   -0.34106E+03   -0.32219E+03108976   0.257E+02
DAV:   5    -0.108525654325E+04   -0.28196E+02   -0.27241E+02107424   0.892E+01
DAV:   6    -0.108762959068E+04   -0.23730E+01   -0.23277E+01111176   0.216E+01    0.811E+01
DAV:   7    -0.797308975628E+03    0.29032E+03   -0.20742E+02100288   0.108E+02    0.599E+01
DAV:   8    -0.783736288501E+03    0.13573E+02   -0.14391E+02 95952   0.629E+01    0.616E+01
DAV:   9    -0.785117537017E+03   -0.13812E+01   -0.32165E+01102776   0.271E+01    0.459E+01
DAV:  10    -0.785484017780E+03   -0.36648E+00   -0.90597E+00 70568   0.258E+01    0.332E+01
DAV:  11    -0.785192568364E+03    0.29145E+00   -0.48718E+00 77032   0.162E+01    0.175E+01
DAV:  12    -0.785038663780E+03    0.15390E+00   -0.25943E+00 86712   0.103E+01    0.120E+01
DAV:  13    -0.785001925187E+03    0.36739E-01   -0.11673E+00 78632   0.693E+00    0.870E+00
DAV:  14    -0.784979022694E+03    0.22902E-01   -0.53784E-01106656   0.369E+00    0.609E+00
DAV:  15    -0.784961186909E+03    0.17836E-01   -0.11809E-01 88008   0.318E+00    0.386E+00
DAV:  16    -0.784952601371E+03    0.85855E-02   -0.88166E-02 98544   0.172E+00    0.240E+00
DAV:  17    -0.784949620788E+03    0.29806E-02   -0.38685E-02 91664   0.122E+00    0.141E+00
DAV:  18    -0.784950519414E+03   -0.89863E-03   -0.16738E-02 90440   0.638E-01    0.988E-01
DAV:  19    -0.784951142742E+03   -0.62333E-03   -0.45454E-03 78872   0.434E-01    0.777E-01
DAV:  20    -0.784951836755E+03   -0.69401E-03   -0.25552E-03 85448   0.339E-01    0.571E-01
DAV:  21    -0.784951810030E+03    0.26726E-04   -0.12743E-03 69328   0.298E-01    0.320E-01
DAV:  22    -0.784951925072E+03   -0.11504E-03   -0.55122E-04 75608   0.147E-01    0.188E-01
DAV:  23    -0.784951992409E+03   -0.67337E-04   -0.27482E-04 77664   0.892E-02    0.150E-01
DAV:  24    -0.784952012099E+03   -0.19689E-04   -0.75969E-05 53728   0.751E-02    0.981E-02
DAV:  25    -0.784952035976E+03   -0.23878E-04   -0.59554E-05 48496   0.528E-02    0.585E-02
DAV:  26    -0.784952052834E+03   -0.16857E-04   -0.49317E-05 48120   0.400E-02    0.496E-02
DAV:  27    -0.784952059549E+03   -0.67156E-05   -0.20283E-05 36848   0.292E-02
   1 F= -.78495206E+03 E0= -.78492666E+03  d E =-.508046E-01  mag=     2.8730
  in kB      46.25314    43.90352    41.95900     2.97754     0.19346    -0.00771
  external pressure =       44.04 kB  Pullay stress =        0.00 kB

S6 at 5 GPa, as DFT relaxed it:
P1; a 5.593, b 6.541, c 18.305, α 86.1, β 81.2, γ 64.8
Na 0.066 0.589 0.302
Na 0.617 0.857 0.430
Na 0.166 0.118 0.569
Na 0.718 0.388 0.696
Na 0.565 0.590 0.302
Na 0.118 0.856 0.429
Na 0.667 0.118 0.568
Na 0.219 0.386 0.696
Cu 0.465 0.882 0.707
Cu 0.320 0.093 0.291
Cu 0.867 0.354 0.432
Cu 0.917 0.621 0.566
Cu 0.965 0.883 0.707
Cu 0.819 0.093 0.291
Cu 0.368 0.354 0.432
Cu 0.417 0.621 0.566
Ag 0.535 0.121 0.830
Ag 0.746 0.862 0.169
Ag 0.788 0.611 0.835
Ag 0.036 0.121 0.830
Ag 0.109 0.363 0.942
Ag 0.244 0.866 0.168
Ag 0.289 0.611 0.835
Ag 0.495 0.370 0.164
Au 0.356 0.870 0.941
Au 0.428 0.112 0.056
Au 0.993 0.377 0.162
Au 0.175 0.620 0.055
Au 0.856 0.870 0.941
Au 0.927 0.112 0.056
Au 0.609 0.363 0.942
Au 0.674 0.620 0.055
O 0.674 0.879 0.296
O 0.215 0.152 0.438
O 0.569 0.824 0.559
O 0.109 0.097 0.704
O 0.968 0.305 0.281
O 0.020 0.557 0.425
O 0.764 0.418 0.573
O 0.818 0.670 0.716
O 0.174 0.879 0.294
O 0.716 0.152 0.438
O 0.069 0.823 0.559
O 0.611 0.097 0.703
O 0.468 0.306 0.283
O 0.520 0.557 0.425
O 0.265 0.418 0.573
O 0.316 0.670 0.716
Na has 5 or 6 O at 2.21–2.45 Å; Cu has 4 O at 1.84–1.90 Å; Ag has 0 or 1 O at 2.19–2.29 Å; Au has 0 or 1 O at 2.18 Å.

VASP's OSZICAR for S6 at 5 GPa, and the stress from its OUTCAR, to which the script adds a correction for the finite basis (the Pulay stress):
       N       E                     dE             d eps       ncg     rms          rms(c)
DAV:   1     0.152493195723E+05    0.15249E+05   -0.28132E+05 58800   0.265E+03
DAV:   2     0.152993999253E+04   -0.13719E+05   -0.13269E+05 58080   0.116E+03
DAV:   3    -0.718859165949E+03   -0.22488E+04   -0.21057E+04 98199   0.591E+02
DAV:   4    -0.105767427994E+04   -0.33882E+03   -0.32019E+03108816   0.255E+02
DAV:   5    -0.108530386829E+04   -0.27630E+02   -0.26761E+02107970   0.874E+01
DAV:   6    -0.108762236249E+04   -0.23185E+01   -0.22801E+01111948   0.213E+01    0.812E+01
DAV:   7    -0.797340249053E+03    0.29028E+03   -0.23556E+02100401   0.108E+02    0.594E+01
DAV:   8    -0.783829009733E+03    0.13511E+02   -0.14794E+02 97089   0.625E+01    0.621E+01
DAV:   9    -0.785155999744E+03   -0.13270E+01   -0.32158E+01103650   0.265E+01    0.463E+01
DAV:  10    -0.785353969385E+03   -0.19797E+00   -0.10715E+01 70206   0.252E+01    0.336E+01
DAV:  11    -0.785122980235E+03    0.23099E+00   -0.65898E+00 73977   0.171E+01    0.187E+01
DAV:  12    -0.785006875683E+03    0.11610E+00   -0.30945E+00 81339   0.113E+01    0.122E+01
DAV:  13    -0.784934130996E+03    0.72745E-01   -0.14746E+00 91572   0.680E+00    0.832E+00
DAV:  14    -0.784928436394E+03    0.56946E-02   -0.46610E-01104325   0.394E+00    0.635E+00
DAV:  15    -0.784919606107E+03    0.88303E-02   -0.17936E-01 81168   0.319E+00    0.417E+00
DAV:  16    -0.784904359733E+03    0.15246E-01   -0.99999E-02105198   0.203E+00    0.236E+00
DAV:  17    -0.784902937056E+03    0.14227E-02   -0.45215E-02 81735   0.131E+00    0.150E+00
DAV:  18    -0.784902926307E+03    0.10749E-04   -0.20209E-02100905   0.783E-01    0.968E-01
DAV:  19    -0.784903654613E+03   -0.72831E-03   -0.76594E-03 73293   0.537E-01    0.638E-01
DAV:  20    -0.784904190518E+03   -0.53591E-03   -0.25893E-03 81375   0.298E-01    0.578E-01
DAV:  21    -0.784904485293E+03   -0.29477E-03   -0.14514E-03 95154   0.254E-01    0.366E-01
DAV:  22    -0.784904435684E+03    0.49609E-04   -0.77214E-04 71187   0.220E-01    0.159E-01
DAV:  23    -0.784904495767E+03   -0.60083E-04   -0.47145E-04 88782   0.949E-02    0.111E-01
DAV:  24    -0.784904509087E+03   -0.13320E-04   -0.75626E-05 54717   0.668E-02
   1 F= -.78490451E+03 E0= -.78487935E+03  d E =-.503197E-01  mag=     2.8622
  in kB      46.86223    44.83490    42.73210     2.51512     0.01287    -0.02980
  external pressure =       44.81 kB  Pullay stress =        0.00 kB

AgAu at 5 GPa, as DFT relaxed it:
P4/mmm; a 2.864, b 2.864, c 4.032, α 90.0, β 90.0, γ 90.0
Ag 1d 0.500 0.500 0.500
Au 1a 0.000 0.000 0.000
Ag has 12 neighbours at 2.86 Å; Au has 12 neighbours at 2.86 Å.

VASP's OSZICAR for AgAu at 5 GPa, and the stress from its OUTCAR, to which the script adds a correction for the finite basis (the Pulay stress):
       N       E                     dE             d eps       ncg     rms          rms(c)
DAV:   1    -0.683914703680E+02   -0.68391E+02   -0.10928E+00 15976   0.259E+01    0.614E+00
DAV:   2    -0.683279238149E+02    0.63547E-01   -0.17473E-01 16240   0.133E+01    0.289E+00
DAV:   3    -0.683266024857E+02    0.13213E-02   -0.18286E-02 15352   0.251E+00    0.167E+00
DAV:   4    -0.683261732338E+02    0.42925E-03   -0.30411E-03 15056   0.704E-01    0.841E-02
DAV:   5    -0.683261202544E+02    0.52979E-04   -0.33467E-04 16400   0.371E-01    0.362E-02
DAV:   6    -0.683261250479E+02   -0.47936E-05   -0.30327E-05 17200   0.136E-01    0.211E-02
DAV:   7    -0.683261337415E+02   -0.86936E-05   -0.46271E-06 12768   0.380E-02    0.302E-03
DAV:   8    -0.683261342123E+02   -0.47079E-06   -0.13070E-07  7280   0.917E-03
   1 F= -.68326134E+02 E0= -.68324581E+02  d E =-.310554E-02
  in kB      42.94760    42.94760    40.11281     0.00000    -0.00000     0.00000
  external pressure =       42.00 kB  Pullay stress =        0.00 kB

NaCuO2 at 5 GPa, as DFT relaxed it:
C2/m; a 5.998, b 2.713, c 5.781, α 90.0, β 118.6, γ 90.0
Na 2d 0.000 0.500 0.500
Cu 2a 0.000 0.000 0.000
O 4i 0.323 0.000 0.777
Na has 6 O at 2.28–2.31 Å; Cu has 4 O at 1.82 Å.

VASP's OSZICAR for NaCuO2 at 5 GPa, and the stress from its OUTCAR, to which the script adds a correction for the finite basis (the Pulay stress):
       N       E                     dE             d eps       ncg     rms          rms(c)
DAV:   1    -0.306686670494E+02   -0.30669E+02   -0.15339E+00 13720   0.322E+01    0.646E+00
DAV:   2    -0.307453010903E+02   -0.76634E-01   -0.77571E+00 14596   0.540E+01    0.114E+01
DAV:   3    -0.301035163284E+02    0.64178E+00   -0.10013E+00 14400   0.278E+01    0.165E+00
DAV:   4    -0.300975343700E+02    0.59820E-02   -0.11986E-01 17624   0.525E+00    0.399E-01
DAV:   5    -0.300977148482E+02   -0.18048E-03   -0.98320E-03 14976   0.144E+00    0.222E-01
DAV:   6    -0.300976312460E+02    0.83602E-04   -0.29380E-03 14004   0.106E+00    0.157E-01
DAV:   7    -0.300976038346E+02    0.27411E-04   -0.23647E-04 13992   0.242E-01    0.706E-02
DAV:   8    -0.300975606918E+02    0.43143E-04   -0.49492E-05 14808   0.173E-01    0.122E-02
DAV:   9    -0.300975658669E+02   -0.51750E-05   -0.11057E-05 13104   0.403E-02    0.123E-02
DAV:  10    -0.300975636855E+02    0.21814E-05   -0.73846E-07  8228   0.110E-02    0.605E-03
DAV:  11    -0.300975637311E+02   -0.45635E-07   -0.34939E-07  7944   0.707E-03
   1 F= -.30097564E+02 E0= -.30097564E+02  d E =-.208807E-14
  in kB      44.21881    44.08626    43.61752     0.00000     0.00000     0.11245
  external pressure =       43.97 kB  Pullay stress =        0.00 kB
